# Thermoelectric transport: Ra2HoIn2I13, polymorph S6

The nominal charges in Ra2HoIn2I13 are Ra +2, Ho +3, In +3 and I -1.

Seebeck coefficient from the bands alone at 300 K, by net doping, for S6 with a gap of 2.56 eV, in μV/K (VASP, r²SCAN without spin–orbit coupling; BoltzTraP2; ± is the largest change with a tenth of the k-points left out)
| State | Carriers | 10¹⁸ per cm³ | 10¹⁹ | 10²⁰ | 10¹⁹, with the rate following the density of states |
| --- | --- | --- | --- | --- | --- |
| S6 | electrons (too heavy for band transport) | −562 | −365 ± 1 | −177 | −275 |

Flat bands
The holes of S6 have a mass over 30, so a band's Seebeck coefficient doesn't apply to them.

No power factor or zT
Neither is given for holes and electrons, since their scattering wasn't calculated.
